# The study of a defect in HSE06 for F1-1: Na2Li3In2Cu3Ag2Sn4S2O12

Its self-consistent runs, the preliminary ones and those for corrections included. Energies and band edges depend on the cutoff and k-points, and different programs and functionals share no zero. A gap that is reported also takes in k-points off these meshes
| Program | Functional | Cutoff (eV) | Cell | Å³/atom | k-points | Energy (eV) | Band edges on its mesh (eV) | Pressure (GPa) | Largest force (eV/Å) |
| --- | --- | --- | --- | --- | --- | --- | --- | --- | --- |
| Our DFT code | r2scan+rvv10 | 500 | Na2Li3Ag2Cu3In2Sn4O12S2 | 14.093 | 16 | −82693.79760 | 9.1447 9.9539 | −0.175 | 0.0689 |
| Our DFT code | r2scan+rvv10 | 500 | Na2Li3Ag2Cu3In2Sn4O12S2 | 14.077 | 26 | −82693.80006 | 9.1704 9.8615 | 0.001 | 0.0027 |
| Our DFT code | r2scan+rvv10 | 500 | Na2Li3Ag2Cu3In2Sn4O12S2 | 14.077 | 52 | −82693.79966 | 9.1705 9.8615 | 0.001 | 0.0032 |
| Our DFT code | r2scan+rvv10 | 500 | Na2Li3Ag2Cu3In2Sn4O12S2 | 14.077 | 50 | −82693.80015 | 9.1703 9.9007 | 0.001 | 0.0027 |
| Our DFT code | r2scan (the frozen core as stored) | 500 | Na2Li3Ag2Cu3In2Sn4O12S2 | 14.077 | 16 | −82717.36421 | 9.2080 10.0086 | 1.148 | 0.0309 |
| Our DFT code | r2scan (the frozen core as stored) | 500 | Na2Li3Ag2Cu3In2Sn4O12S2 | 14.077 | 50 | −82717.36318 | 9.2081 9.9468 | 1.148 | 0.0310 |
| Our DFT code | r2scan (the frozen core as stored) | 500 | Na2Li3Ag2Cu3In2Sn4O12S2 | 14.077 | 50 | −82717.36318 | 9.2081 9.9468 |  |  |
| Our DFT code | hse06 (the frozen core as stored) | 500 | Na2Li3Ag2Cu3In2Sn4O12S2 | 14.077 | 12 | −82583.73614 | 8.9211 10.0580 |  |  |
| Our DFT code | hse06 (U for its start only, the frozen core as stored) | 500 | Na2Li3Ag2Cu3In2Sn4O12S2 | 14.077 | 12 | −82583.73614 | 8.9211 10.0580 |  |  |
| Our DFT code | r2scan (the frozen core as stored) | 500 | Na2Li3Ag2Cu3In2Sn4O12S2 | 14.077 | 26 | −82717.36310 | 9.2081 9.9063 | 1.148 | 0.0310 |
| VASP | r2scan | 420 | Na2Li3Ag2Cu3In2Sn4O12S2 | 14.077 | 26 | −363.06426 |  | 0.072 | 0.1101 |
| VASP | r2scan+rvv10 | 420 | Na2Li3Ag2Cu3In2Sn4O12S2 | 14.077 | 26 | −356.23466 |  | −0.967 | 0.1008 |
| Our DFT code | r2scan | 500 | Na2Li3Ag2Cu3In2Sn4O12S2 | 14.077 | 16 | −82717.41381 | 9.2081 10.0096 | 1.135 | 0.0289 |
| Our DFT code | r2scan | 500 | Na2Li3Ag2Cu3In2Sn4O12S2 | 14.077 | 50 | −82717.41279 | 9.2082 9.9479 | 1.135 | 0.0284 |
| Our DFT code | r2scan | 500 | Na2Li3Ag2Cu3In2Sn4O12S2 | 14.077 | 28 | −82717.41275 | 9.2082 9.9479 |  |  |
| Our DFT code | r2scan | 500 | Na2Li3Ag2Cu3In2Sn4O12S2 | 14.077 | 50 | −82717.41279 | 9.2082 9.9479 |  |  |

Its other runs
| Program | Run | Functional | Cutoff or basis | Atoms | k-mesh | Charge | Energy (eV) | Levels round the gap (eV) |
| --- | --- | --- | --- | --- | --- | --- | --- | --- |
| VASP | supercell | pbesol | 300 eV | 60 | one point |  | −321.61738 | 4.586 4.676 5.741 6.058 |
| VASP | supercell | pbesol | 300 eV | 59 | one point | -1 | −313.62737 | 4.430 4.592 5.590 5.931 |
| VASP | supercell | pbesol | 300 eV | 59 | one point | -1 | −313.23002 | 4.444 4.552 5.625 5.911 |
| VASP | supercell | pbesol | 300 eV | 59 | one point | +1 | −322.78669 | 3.923 4.395 4.623 5.680 |
| VASP | supercell | pbesol | 300 eV | 59 | one point | +1 | −322.79243 | 3.918 4.386 4.616 5.675 |
| VASP | supercell | pbesol | 300 eV | 59 | one point |  | −318.23442 | 4.357 4.528 5.611 5.951; 3.988 4.413 4.632 5.638 |
| VASP | supercell | pbesol | 300 eV | 59 | one point |  | −318.23205 | 4.351 4.509 5.613 5.945; 3.984 4.408 4.613 5.639 |
| VASP | supercell | r2scan+rvv10 | 420 eV | 60 | one point |  | −712.36691 | 5.272 5.453 6.812 7.065 |
| VASP | supercell | r2scan+rvv10 | 420 eV | 59 | one point | -1 | −701.50353 | 5.121 5.361 6.627 6.957 |
| VASP | supercell distorted for a carrier | pbesol | 300 eV | 59 | one point | -1 | −313.39822 | 4.523 4.708 5.629 5.981 |
| VASP | supercell distorted for a carrier | pbesol | 300 eV | 59 | one point | -1 | −313.40311 | 4.498 4.671 5.649 5.970 |
| VASP | supercell distorted for a carrier | pbesol | 300 eV | 59 | one point | -1 | −313.31753 | 4.582 4.774 5.639 5.997 |
| VASP | supercell distorted for a carrier | pbesol | 300 eV | 59 | one point | -1 | −313.06269 | 4.491 4.684 5.641 5.967 |
| VASP | supercell | hse06 | 420 eV | 59 | one point | -1 | −357.01515 | 4.680 5.003 6.827 7.192 |
| VASP | supercell | hse06 | 420 eV | 60 | one point |  | −365.61209 | 4.811 5.101 7.018 7.288 |
| VASP | supercell | hse06 | 420 eV | 59 | one point |  | −362.31394 | 4.618 4.923 6.850 7.200; 4.030 4.787 5.553 6.918 |
